# The filling of voids for F2-2: Zn3Ga8Co

Its self-consistent runs, the preliminary ones and those for corrections included. Energies and band edges depend on the cutoff and k-points, and different programs and functionals share no zero
| Program | Functional | Cutoff (eV) | Cell | Å³/atom | k-points | Energy (eV) | Pressure (GPa) | Largest force (eV/Å) |
| --- | --- | --- | --- | --- | --- | --- | --- | --- |
| VASP | r2scan+rvv10 (spin) | 500 | Co2Zn6Ga16 | 16.311 | 10 | −255.36161 |  | 0.1486 |
| VASP | r2scan+rvv10 | 600 | Co2Zn6Ga16 | 16.294 | 13 | −255.62527 | 0.072 | 0.0209 |
| VASP | r2scan+rvv10 (spin) | 500 | Co2Zn6Ga16H2 | 15.336 | 10 | −260.85307 |  | 0.5247 |
| VASP | r2scan+rvv10 (spin) | 500 | Co2Zn6Ga16H2 | 15.422 | 10 | −260.84506 |  | 0.6201 |
| VASP | r2scan+rvv10 | 600 | Co2Zn6Ga16H2 | 15.419 | 13 | −261.16133 | 0.006 | 0.0190 |
| VASP | r2scan+rvv10 (spin) | 500 | Co2Zn6Ga16H2 | 15.419 | 10 | −260.98618 |  | 0.1777 |
| VASP | r2scan+rvv10 | 600 | Co2Zn6Ga16H2 | 15.434 | 31 | −261.18775 | −0.016 | 0.0189 |
| VASP | r2scan+rvv10 (spin) | 500 | Co2Zn6Ga16H2 | 15.434 | 38 | −261.06598 |  | 0.0632 |
| VASP | r2scan+rvv10 | 500 | Co2Zn6Ga16H2 | 15.434 | 38 | −261.06604 |  | 0.0627 |
| VASP | r2scan+rvv10 | 600 | Co2Zn6Ga16H2 | 15.434 | 64 | −261.13605 | −0.052 | 0.0390 |
| VASP | r2scan+rvv10 | 600 | Co2Zn6Ga16H2 | 15.439 | 64 | −261.14647 | −0.034 | 0.0184 |
| VASP | r2scan+rvv10 (spin) | 500 | H2 | 11.780 | 30 | −6.81535 |  | 0.0908 |
| VASP | r2scan+rvv10 | 600 | H2 | 12.342 | 18 | −6.82594 | −0.005 | 0.0026 |
| VASP | r2scan+rvv10 | 600 | H2 | 92.853 | 18 | −6.81724 | 0.263 | 0.1970 |
| VASP | r2scan+rvv10 | 600 | H2 | 10.020 | 6 | −6.82759 | 0.105 | 0.0569 |
| VASP | r2scan+rvv10 | 600 | H2 | 15.795 | 22 | −6.82385 | 0.030 | 0.0083 |
| VASP | r2scan+rvv10 | 600 | H2 | 11.696 | 18 | −6.82570 | −0.004 | 0.0037 |
| VASP | r2scan+rvv10 (spin) | 500 | Ga12Co4 | 15.299 | 6 | −190.38623 |  | 0.0238 |
| VASP | r2scan+rvv10 | 600 | Ga12Co4 | 15.113 | 9 | −190.54508 | 0.069 | 0.0193 |
| VASP | r2scan+rvv10 (spin) | 500 | Ga12Co4 | 15.113 | 18 | −190.37103 |  | 0.0376 |
| VASP | r2scan+rvv10 | 500 | Ga12Co4 | 15.113 | 18 | −190.37111 |  | 0.0372 |
| VASP | r2scan+rvv10 | 600 | Ga12Co4 | 15.113 | 30 | −190.54198 | −0.200 | 0.0331 |
| VASP | r2scan+rvv10 | 600 | Co2Zn6Ga16H2 | 15.439 | 62 | −261.14419 | −0.111 | 0.0352 |
